# Searches of neighbouring compositions: Na2Li3In2Cu3Ag2Sn4S2O12

DFT here is VASP in r²SCAN+rVV10. “The potential” is a learned interatomic potential.

LiCu3Sn2O6, as DFT relaxed it:
R-3c; a 5.423, b 5.423, c 34.691, α 90.0, β 90.0, γ 120.0
Li 6b 0.000 0.000 0.500
Cu 18e 0.008 0.667 0.417
Sn 12c 0.667 0.333 0.500
O 36f 0.666 0.987 0.364
Li has 6 O at 2.15 Å; Cu has 2 O at 1.83 Å; Sn has 6 O at 2.07 Å.

The relaxation of LiCu3Sn2O6 on the coarser k-mesh, printed by the script:
step   energy/eV  volume/Å³  force/(eV/Å)  pressure/GPa  cycles
   1  -272.10104    294.949        0.3805          0.85      11
   2  -272.14224     294.56        0.0127         0.182      14

VASP's OSZICAR for LiCu3Sn2O6, on the final 5×5×2 k-mesh:
       N       E                     dE             d eps       ncg     rms          rms(c)
DAV:   1    -0.272250096066E+03   -0.27225E+03   -0.39511E+00  8760   0.289E+01    0.509E+00
DAV:   2    -0.272152934358E+03    0.97162E-01   -0.87397E-01  9048   0.170E+01    0.244E+00
DAV:   3    -0.272148948568E+03    0.39858E-02   -0.24316E-01  8824   0.586E+00    0.172E+00
DAV:   4    -0.272151402788E+03   -0.24542E-02   -0.86186E-02  9208   0.308E+00    0.110E+00
DAV:   5    -0.272152776477E+03   -0.13737E-02   -0.17823E-02  9368   0.196E+00    0.464E-01
DAV:   6    -0.272153251487E+03   -0.47501E-03   -0.28527E-03  9480   0.570E-01    0.112E-01
DAV:   7    -0.272153073977E+03    0.17751E-03   -0.81462E-04  8864   0.409E-01    0.110E-01
DAV:   8    -0.272153111018E+03   -0.37041E-04   -0.16217E-04  7704   0.174E-01    0.217E-02
DAV:   9    -0.272153098040E+03    0.12978E-04   -0.35021E-05  5472   0.980E-02    0.155E-02
DAV:  10    -0.272153103232E+03   -0.51918E-05   -0.87159E-06  4344   0.494E-02
   1 F= -.27215310E+03 E0= -.27215310E+03  d E =-.688186E-20

NaCu3Sn2O6, as DFT relaxed it:
R-3c; a 5.571, b 5.571, c 34.840, α 90.0, β 90.0, γ 120.0
Na 6b 0.000 0.000 0.500
Cu 18e 0.000 0.311 0.250
Sn 12c 0.333 0.667 0.333
O 36f 0.035 0.700 0.364
Na has 6 O at 2.31 Å; Cu has 2 O at 1.83 Å; Sn has 6 O at 2.07–2.08 Å.

The relaxation of NaCu3Sn2O6 on the coarser k-mesh, printed by the script:
step   energy/eV  volume/Å³  force/(eV/Å)  pressure/GPa  cycles
   1  -269.65463    312.029        0.3847         0.618      12
   2  -269.69539     312.14        0.0135        -0.067      15

VASP's OSZICAR for NaCu3Sn2O6, on the final 5×5×2 k-mesh:
       N       E                     dE             d eps       ncg     rms          rms(c)
DAV:   1    -0.269738819262E+03   -0.26974E+03   -0.43239E+00  9000   0.290E+01    0.460E+00
DAV:   2    -0.269717120169E+03    0.21699E-01   -0.87721E-01  9200   0.130E+01    0.256E+00
DAV:   3    -0.269709301021E+03    0.78191E-02   -0.25559E-01  8712   0.622E+00    0.183E+00
DAV:   4    -0.269710526176E+03   -0.12252E-02   -0.69772E-02  9408   0.333E+00    0.904E-01
DAV:   5    -0.269710399385E+03    0.12679E-03   -0.17176E-02  9784   0.197E+00    0.200E-01
DAV:   6    -0.269710493855E+03   -0.94471E-04   -0.30747E-03  9600   0.757E-01    0.841E-02
DAV:   7    -0.269710560387E+03   -0.66532E-04   -0.56640E-04  9656   0.310E-01    0.704E-02
DAV:   8    -0.269710565001E+03   -0.46135E-05   -0.12014E-04  7952   0.141E-01    0.994E-03
DAV:   9    -0.269710573720E+03   -0.87191E-05   -0.16278E-05  4632   0.772E-02    0.879E-03
DAV:  10    -0.269710573222E+03    0.49858E-06   -0.82966E-06  4432   0.535E-02
   1 F= -.26971057E+03 E0= -.26971057E+03  d E =-.638141E-13

NaLi2InSn2SO6, as DFT relaxed it:
P1; a 5.347, b 9.243, c 9.624, α 118.2, β 104.8, γ 90.4
Na 0.545 0.574 0.110
Na 0.144 0.008 0.110
Li 0.658 0.324 0.298
Li 0.130 0.427 0.195
Li 0.153 0.809 0.302
Li 0.952 0.251 0.810
In 0.859 0.524 0.734
In 0.356 0.038 0.728
Sn 0.252 0.593 0.518
Sn 0.744 0.750 0.499
Sn 0.735 0.060 0.455
Sn 0.251 0.245 0.488
S 0.364 0.217 0.006
S 0.992 0.580 0.011
O 0.993 0.678 0.658
O 0.009 0.667 0.370
O 0.505 0.816 0.655
O 0.045 0.355 0.361
O 0.452 0.486 0.649
O 0.495 0.531 0.369
O 0.513 0.162 0.629
O 0.498 0.167 0.344
O 0.988 0.290 0.626
O 0.533 0.831 0.345
O 0.945 0.992 0.628
O 0.017 0.018 0.340
Na has 3 or 6 S/O at 2.34–3.03 Å; Li has 4 or 5 S/O at 1.95–2.73 Å; In has 4 S/O at 2.06–2.38 Å; Sn has 6 O at 2.01–2.16 Å.

The relaxation of NaLi2InSn2SO6 on the coarser k-mesh, printed by the script:
step   energy/eV  volume/Å³  force/(eV/Å)  pressure/GPa  cycles
   1  -295.65744     397.59        0.3092         1.751      16
   2  -295.64377     405.58        0.3076         0.624      15
   3   -295.6865    402.776        0.1255         -0.34      14
   4  -295.68324     399.55        0.1193        -0.274      13
   5  -295.69806    400.466        0.0336         0.129      14

VASP's OSZICAR for NaLi2InSn2SO6, on the final 5×3×3 k-mesh:
       N       E                     dE             d eps       ncg     rms          rms(c)
DAV:   1    -0.296012747148E+03   -0.29601E+03   -0.51698E+00 11056   0.419E+01    0.604E+00
DAV:   2    -0.295682904110E+03    0.32984E+00   -0.10686E+00 11456   0.292E+01    0.222E+00
DAV:   3    -0.295702232491E+03   -0.19328E-01   -0.48257E-01 11776   0.726E+00    0.182E+00
DAV:   4    -0.295705354070E+03   -0.31216E-02   -0.58631E-02 11280   0.265E+00    0.198E+00
DAV:   5    -0.295718375649E+03   -0.13022E-01   -0.23493E-02 11456   0.314E+00    0.131E+00
DAV:   6    -0.295702615393E+03    0.15760E-01   -0.54615E-02 10880   0.575E+00    0.181E+00
DAV:   7    -0.295704147951E+03   -0.15326E-02   -0.11431E-02 11544   0.113E+00    0.144E+00
DAV:   8    -0.295704328419E+03   -0.18047E-03   -0.88130E-04 10960   0.347E-01    0.119E+00
DAV:   9    -0.295704388624E+03   -0.60205E-04   -0.16554E-04  8864   0.270E-01    0.846E-01
DAV:  10    -0.295704660052E+03   -0.27143E-03   -0.66969E-04 10576   0.707E-01    0.229E-01
DAV:  11    -0.295704569664E+03    0.90388E-04   -0.21033E-04 10120   0.233E-01    0.205E-01
DAV:  12    -0.295704511202E+03    0.58462E-04   -0.79453E-06  5160   0.115E-01    0.136E-01
DAV:  13    -0.295704469746E+03    0.41457E-04   -0.34058E-04  8464   0.209E-01    0.195E-02
DAV:  14    -0.295704466511E+03    0.32350E-05   -0.24632E-05  5608   0.877E-02
   1 F= -.29570447E+03 E0= -.29570447E+03  d E =-.207127E-16

Cu2O, as DFT relaxed it:
Pn-3m (origin choice 1); a 4.235, b 4.235, c 4.235, α 90.0, β 90.0, γ 90.0
Cu 4c 0.250 0.250 0.750
O 2a 0.500 0.500 0.500
Cu has 2 O at 1.83 Å.

The relaxation of Cu2O on the coarser k-mesh, printed by the script:
step  energy/eV  volume/Å³  force/(eV/Å)  pressure/GPa  cycles
   1  -56.64643      76.29             0        -0.741      10
   2  -56.64732     75.835             0         0.215      14
   3  -56.64708     75.937             0         -0.15      14

VASP's OSZICAR for Cu2O, on the final 6×6×6 k-mesh:
       N       E                     dE             d eps       ncg     rms          rms(c)
DAV:   1    -0.567648506943E+02   -0.56765E+02   -0.11329E+00  2112   0.102E+01    0.436E+00
DAV:   2    -0.566947141162E+02    0.70137E-01   -0.99905E-01  2544   0.120E+01    0.218E+00
DAV:   3    -0.566586657573E+02    0.36048E-01   -0.18440E-01  2448   0.639E+00    0.559E-01
DAV:   4    -0.566584492545E+02    0.21650E-03   -0.94149E-03  2768   0.111E+00    0.275E-01
DAV:   5    -0.566588591202E+02   -0.40987E-03   -0.18225E-03  2912   0.482E-01    0.116E-01
DAV:   6    -0.566586873654E+02    0.17175E-03   -0.25945E-04  3056   0.204E-01    0.390E-02
DAV:   7    -0.566586914428E+02   -0.40775E-05   -0.12504E-04  3216   0.101E-01    0.256E-02
DAV:   8    -0.566586852718E+02    0.61711E-05   -0.14138E-05  2944   0.515E-02    0.606E-03
DAV:   9    -0.566586846492E+02    0.62258E-06   -0.24616E-06  2048   0.101E-02
   1 F= -.56658685E+02 E0= -.56658685E+02  d E =-.100995E-28

Na2SnO3, as DFT relaxed it:
C2/m; a 5.517, b 9.540, c 5.707, α 90.0, β 109.1, γ 90.0
Na 2d 0.500 0.000 0.500
Na 4h 0.500 0.657 0.500
Na 2a 0.000 0.000 0.000
Sn 4g 0.500 0.833 0.000
O 8j 0.256 0.183 0.214
O 4i 0.294 0.000 0.786
Na has 6 O at 2.27–2.50 Å; Sn has 6 O at 2.10 Å.

The relaxation of Na2SnO3 on the coarser k-mesh, printed by the script:
step   energy/eV  volume/Å³  force/(eV/Å)  pressure/GPa  cycles
   1  -120.21738    144.086        0.0237        -1.365      12
   2  -120.22926    141.908        0.0084         0.011      13

VASP's OSZICAR for Na2SnO3, on the final 5×5×4 k-mesh:
       N       E                     dE             d eps       ncg     rms          rms(c)
DAV:   1    -0.120229214663E+03   -0.12023E+03   -0.20893E+00  7632   0.226E+01    0.182E+00
DAV:   2    -0.120231032516E+03   -0.18179E-02   -0.17746E-01  7512   0.542E+00    0.161E+00
DAV:   3    -0.120230301805E+03    0.73071E-03   -0.20007E-02  7944   0.210E+00    0.667E-01
DAV:   4    -0.120229957383E+03    0.34442E-03   -0.19579E-03  8240   0.825E-01    0.149E-01
DAV:   5    -0.120229801179E+03    0.15620E-03   -0.18409E-04  7264   0.393E-01    0.261E-02
DAV:   6    -0.120229774466E+03    0.26713E-04   -0.19186E-05  5008   0.178E-01    0.109E-02
DAV:   7    -0.120229756854E+03    0.17612E-04   -0.21156E-05  5040   0.460E-02    0.725E-03
DAV:   8    -0.120229751197E+03    0.56565E-05   -0.14862E-06  3216   0.641E-02    0.144E-03
DAV:   9    -0.120229752693E+03   -0.14959E-05   -0.75684E-07  2952   0.314E-02
   1 F= -.12022975E+03 E0= -.12022975E+03  d E =-.202190E-24

LiInSnO4, as DFT relaxed it:
Imma; a 6.242, b 6.336, c 8.929, α 90.0, β 90.0, γ 90.0
Li 4e 0.500 0.250 0.887
In 4a 0.000 0.500 0.000
Sn 4c 0.750 0.250 0.250
O 8i 0.235 0.250 0.019
O 8h 0.000 0.028 0.246
Li has 4 O at 2.03–2.17 Å; In has 6 O at 2.17–2.20 Å; Sn has 6 O at 2.07–2.10 Å.

The relaxation of LiInSnO4 on the coarser k-mesh, printed by the script:
step   energy/eV  volume/Å³  force/(eV/Å)  pressure/GPa  cycles
   1  -174.82635    177.798        0.0212        -0.766      11
   2  -174.82978    176.441        0.0032         0.158      11
   3  -174.82973    176.673        0.0064        -0.143      28
   4  -174.82982     176.57        0.0011        -0.136      17
   5  -174.82865    175.783        0.0062          0.44      12
   6  -174.82999    176.385        0.0098         0.963      19
   7  -174.82983    176.546         0.003         0.192      17
   8  -174.82982     176.56        0.0016        -0.016      19

VASP's OSZICAR for LiInSnO4, on the final 5×5×5 k-mesh:
       N       E                     dE             d eps       ncg     rms          rms(c)
DAV:   1    -0.174815703731E+03   -0.17482E+03   -0.27439E+00  7712   0.329E+01    0.360E+00
DAV:   2    -0.174816948556E+03   -0.12448E-02   -0.42388E-01  8208   0.133E+01    0.267E+00
DAV:   3    -0.174828130922E+03   -0.11182E-01   -0.97687E-02  8184   0.546E+00    0.163E+00
DAV:   4    -0.174832133486E+03   -0.40026E-02   -0.25900E-02  8152   0.449E+00    0.398E-01
DAV:   5    -0.174830696967E+03    0.14365E-02   -0.53170E-03  7852   0.299E+00    0.124E-01
DAV:   6    -0.174830771458E+03   -0.74491E-04   -0.14935E-03  8208   0.416E-01    0.223E-01
DAV:   7    -0.174830748293E+03    0.23165E-04   -0.12247E-04  6796   0.402E-01    0.561E-02
DAV:   8    -0.174830717587E+03    0.30706E-04   -0.69915E-05  6896   0.117E-01    0.572E-02
DAV:   9    -0.174830723650E+03   -0.60630E-05   -0.21692E-05  5356   0.505E-02    0.179E-02
DAV:  10    -0.174830716359E+03    0.72902E-05   -0.17880E-06  4320   0.328E-02    0.254E-02
DAV:  11    -0.174830719573E+03   -0.32141E-05   -0.77112E-07  4260   0.491E-02
   1 F= -.17483072E+03 E0= -.17483072E+03  d E =-.730310E-16

The lowest states of the two searches for LiCu3Sn2O6, in the potential:
group    atoms  Å³/atom  meV/atom
R-3c        24    12.29       0.0
R-3c        24    12.29       0.0
P6322       24    12.29       0.0
C2/m        12    12.29       0.5
C2/m        12    12.29       0.5
R32         24    12.29       0.7
R32         24    12.29       0.7
P63/mcm     24    12.29       1.4
P63/mcm     24    12.30       1.4
C2/m        24    12.22      27.8
P1          24    12.08      30.8
P1          24    12.08      30.8

The lowest of them:
R-3c; a 5.426, b 5.426, c 34.700, α 90.0, β 90.0, γ 120.0
Li 6b 0.667 0.333 0.333
Cu 18e 0.673 0.000 0.250
Sn 12c 0.333 0.667 0.333
O 36f 0.333 0.317 0.197
Li has 6 O at 2.17 Å; Cu has 2 O at 1.84 Å; Sn has 6 O at 2.05–2.06 Å.

The lowest of them:
C2/m; a 5.423, b 9.380, c 6.506, α 90.0, β 106.2, γ 90.0
Li 2c 0.000 0.000 0.500
Ag 4g 0.500 0.669 0.000
Ag 2b 0.500 0.000 0.000
Sn 4h 0.500 0.167 0.500
O 8j 0.382 0.674 0.669
O 4i 0.408 0.000 0.670
Li has 6 O at 2.16–2.18 Å; Ag has 2 O at 2.07 Å; Sn has 6 O at 2.06 Å.

The lowest states of the two searches for NaCu3Sn2O6, in the potential:
group    atoms  Å³/atom  meV/atom
R-3c        24    13.00       0.0
P6322       24    13.00       0.1
P6322       24    13.00       0.1
R32         24    13.04       0.2
R32         24    13.04       0.2
C2/m        12    13.02       0.4
C2/m        12    13.02       0.4
P63/mcm     24    13.06       0.7
P63/mcm     24    13.06       0.7
C2/m        24    12.93      14.5
C2/m        24    12.93      14.5
P1          24    12.75      24.2

The lowest of them:
R-3c; a 5.569, b 5.569, c 34.846, α 90.0, β 90.0, γ 120.0
Na 6b 0.000 0.000 0.000
Cu 18e 0.667 0.649 0.083
Sn 12c 0.000 0.000 0.166
O 36f 0.705 0.037 0.197
Na has 6 O at 2.33 Å; Cu has 2 O at 1.84 Å; Sn has 6 O at 2.06–2.07 Å.

The lowest states of the two searches for NaLiInCuSn2SO6, in the potential:
group  atoms  Å³/atom  meV/atom
Cm        26    13.56       0.0
Cm        26    13.64       0.2
Cm        26    13.78       4.2
Pm        26    13.65       6.9
Pm        13    13.75       7.3
Pm        13    13.59       7.8
P1        13    13.95      22.3
P1        26    13.88      35.9
P1        52    13.89      39.2
P1        26    13.89      39.2
P1        13    13.73      39.8
P1        13    12.88      40.2

The lowest of them:
Cm; a 17.540, b 6.477, c 6.274, α 90.0, β 98.5, γ 90.0
Na 2a 0.486 0.500 0.456
Na 2a 0.465 0.000 0.480
Li 2a 0.282 0.500 0.656
Li 2a 0.282 0.000 0.669
In 2a 0.001 0.000 0.959
In 2a 0.005 0.500 0.982
Cu 2a 0.181 0.000 0.295
Cu 2a 0.215 0.500 0.263
Sn 4b 0.137 0.245 0.763
Sn 4b 0.348 0.744 0.032
S 2a 0.309 0.000 0.294
S 2a 0.125 0.500 0.459
O 4b 0.466 0.745 0.165
O 2a 0.380 0.500 0.844
O 2a 0.127 0.000 0.985
O 4b 0.018 0.747 0.749
O 2a 0.320 0.500 0.215
O 2a 0.130 0.000 0.555
O 4b 0.252 0.250 0.802
O 2a 0.381 0.000 0.864
O 2a 0.131 0.500 0.969
Na has 5 or 6 S/O at 2.41–2.82 Å; Li has 3 or 4 S/O at 1.93–2.47 Å; In has 6 O at 2.15–2.21 Å; Cu has 2 or 3 S/O at 1.91–2.25 Å; Sn has 6 S/O at 2.01–2.51 Å.

The lowest states of the two searches for NaLi2InSn2SO6, in the potential:
group  atoms  Å³/atom  meV/atom
P1        26    15.29       0.0
Cm        13    15.91       1.5
P1        26    15.30       1.8
P1        52    15.52       2.5
P1        26    15.79       3.4
P1        52    15.56       3.6
P1        26    15.69       3.9
P1        52    15.54       5.6
P1        26    15.64       6.0
P1        52    15.40       6.2
P1        26    15.51       6.4
P1        26    15.36       6.4

The lowest of them:
P1; a 5.324, b 9.201, c 9.620, α 118.1, β 104.6, γ 90.4
Na 0.546 0.576 0.108
Na 0.148 0.007 0.112
Li 0.659 0.324 0.301
Li 0.134 0.426 0.196
Li 0.154 0.810 0.303
Li 0.951 0.251 0.809
In 0.858 0.525 0.734
In 0.354 0.037 0.728
Sn 0.251 0.592 0.517
Sn 0.743 0.749 0.498
Sn 0.735 0.061 0.456
Sn 0.250 0.246 0.489
S 0.364 0.215 0.005
S 0.993 0.582 0.010
O 0.990 0.675 0.655
O 0.009 0.667 0.371
O 0.502 0.815 0.652
O 0.047 0.356 0.362
O 0.452 0.485 0.647
O 0.494 0.531 0.369
O 0.510 0.161 0.628
O 0.499 0.168 0.346
O 0.987 0.290 0.626
O 0.535 0.832 0.346
O 0.945 0.991 0.627
O 0.017 0.020 0.342
Na has 3 or 6 S/O at 2.33–3.05 Å; Li has 4 or 5 S/O at 1.94–2.76 Å; In has 4 S/O at 2.05–2.37 Å; Sn has 6 O at 2.00–2.14 Å.
